# Excerpts of the magnetic runs: MoXeO3

The nominal charges in MoXeO3 are Mo +4, Xe +2 and O -2.

Starting structure, polymorph S112, as r²SCAN+rVV10 relaxed it
atoms  volume (Å³ an atom)
30     25.518

Our DFT code, linear response in r²SCAN+U, polymorph S112, in a first state, with U in = Mo 4.0 eV, cell repeated 2×1×1
Crystal: 60 atoms, lattice volume = 1531.108 Å³
Mo (atom 18 and its equivalents): n₀ = 3.8594, χ₀ = -0.4738 eV⁻¹, χ = -0.1703 eV⁻¹, U = 3.763 eV
Mo (atom 19 and its equivalents): n₀ = 3.8607, χ₀ = -0.4741 eV⁻¹, χ = -0.1704 eV⁻¹, U = 3.762 eV
Mo (atom 20 and its equivalents): n₀ = 3.8596, χ₀ = -0.4735 eV⁻¹, χ = -0.1704 eV⁻¹, U = 3.757 eV
Mo (atom 21 and its equivalents): n₀ = 3.8599, χ₀ = -0.4731 eV⁻¹, χ = -0.1704 eV⁻¹, U = 3.756 eV
Mo (atom 22 and its equivalents): n₀ = 3.8612, χ₀ = -0.4740 eV⁻¹, χ = -0.1704 eV⁻¹, U = 3.759 eV
Mo (atom 23 and its equivalents): n₀ = 3.8597, χ₀ = -0.4741 eV⁻¹, χ = -0.1703 eV⁻¹, U = 3.763 eV

U by element, polymorph S112. The U used comes from the state before the last search, as the mean over that element's sites, and the last column is how far it moves when recalculated in that search's lowest state
element  U used (eV)  from             change (eV)
Mo       3.76         linear response  no usable value

Occupation-matrix control in r²SCAN+U, polymorph S112, Mo with 2 electrons: 12 of 12 starts converged, and the lowest 12 end within 1 meV an ion of each other
above lowest (eV an ion)  gap (eV)  moments (μB)
0.0000                    1.75      Mo |m| 0.00 to 0.00

Our DFT code, U-ramping in r²SCAN+U, polymorph S112 (some columns)
ramp step   1: up U = 0.0000 eV  F+E_penalty+E_count = -72524.59327234 eV  (n_scf = 21, accepted)
ramp step   2: up U = 0.2500 eV  F+E_penalty+E_count = -72522.80665423 eV  (n_scf = 10, accepted)
ramp step   3: up U = 0.5000 eV  F+E_penalty+E_count = -72521.02093078 eV  (n_scf = 10, accepted)
ramp step   4: up U = 1.0000 eV  F+E_penalty+E_count = -72517.45223441 eV  (n_scf = 11, accepted)
ramp step   5: up U = 1.5000 eV  F+E_penalty+E_count = -72513.88732166 eV  (n_scf = 11, accepted)
ramp step   6: up U = 2.2500 eV  F+E_penalty+E_count = -72508.54737184 eV  (n_scf = 11, accepted)
ramp step   7: up U = 3.0000 eV  F+E_penalty+E_count = -72503.21680867 eV  (n_scf = 11, accepted)
ramp step   8: up U = 3.7500 eV  F+E_penalty+E_count = -72497.89622883 eV  (n_scf = 12, accepted)
ramp step   9: up U = 3.7600 eV  F+E_penalty+E_count = -72497.82535813 eV  (n_scf = 6, accepted)

The routes to the ground state at that U, polymorph S112. Each is named for its start, which the run is free to leave. The fillings tried have the nominal charge's count of electrons, or one within an electron of it. Where none of them beat the state that the search began with, an element's lowest filling is that state's
route                          E (eV)        gap (eV)  moments (μB)
lowest of all                  -72497.82536  1.749     Mo +0.00,+0.00,+0.00,+0.00,+0.00,+0.00
each element's lowest filling  -72497.82535  1.749     Mo +0.00,+0.00,+0.00,+0.00,+0.00,+0.00
Our code's search              -72497.82536  1.75      Mo +0.00,+0.00,+0.00,+0.00,+0.00,+0.00
U-ramping                      -72497.82536  1.749     Mo +0.00,+0.00,-0.00,+0.00,-0.00,-0.00

Starting structure, polymorph S2, as r²SCAN+rVV10 relaxed it
atoms  volume (Å³ an atom)
20     22.196

Our DFT code, linear response in r²SCAN+U, polymorph S2, in a first state, with U in = Mo 4.0 eV, cell repeated 2×1×1
Crystal: 40 atoms, lattice volume = 887.836 Å³
Mo (atom 12 and its equivalents): n₀ = 3.8647, χ₀ = -0.4753 eV⁻¹, χ = -0.1703 eV⁻¹, U = 3.770 eV
Mo (atom 14 and its equivalents): n₀ = 3.8666, χ₀ = -0.4752 eV⁻¹, χ = -0.1705 eV⁻¹, U = 3.761 eV

U by element, polymorph S2. The U used comes from the state before the last search, as the mean over that element's sites, and the last column is how far it moves when recalculated in that search's lowest state
element  U used (eV)  from             change (eV)
Mo       3.77         linear response  no usable value

Occupation-matrix control in r²SCAN+U, polymorph S2, Mo with 2 electrons: 12 of 12 starts converged, and the lowest 12 end within 1 meV an ion of each other
above lowest (eV an ion)  gap (eV)  moments (μB)
0.0000                    1.32      Mo |m| 0.00 to 0.00

Our DFT code, U-ramping in r²SCAN+U, polymorph S2 (some columns)
ramp step   1: up U = 0.0000 eV  F+E_penalty+E_count = -48349.52340348 eV  (n_scf = 21, accepted)
ramp step   2: up U = 0.2500 eV  F+E_penalty+E_count = -48348.33185043 eV  (n_scf = 10, accepted)
ramp step   3: up U = 0.5000 eV  F+E_penalty+E_count = -48347.14088407 eV  (n_scf = 10, accepted)
ramp step   4: up U = 1.0000 eV  F+E_penalty+E_count = -48344.76075433 eV  (n_scf = 11, accepted)
ramp step   5: up U = 1.5000 eV  F+E_penalty+E_count = -48342.38310328 eV  (n_scf = 11, accepted)
ramp step   6: up U = 2.2500 eV  F+E_penalty+E_count = -48338.82148289 eV  (n_scf = 11, accepted)
ramp step   7: up U = 3.0000 eV  F+E_penalty+E_count = -48335.26599977 eV  (n_scf = 11, accepted)
ramp step   8: up U = 3.7500 eV  F+E_penalty+E_count = -48331.71703550 eV  (n_scf = 11, accepted)
ramp step   9: up U = 3.7700 eV  F+E_penalty+E_count = -48331.62248950 eV  (n_scf = 7, accepted)

The routes to the ground state at that U, polymorph S2. Each is named for its start, which the run is free to leave. The fillings tried have the nominal charge's count of electrons, or one within an electron of it. Where none of them beat the state that the search began with, an element's lowest filling is that state's
route                          E (eV)        gap (eV)  moments (μB)
lowest of all                  -48331.62249  1.325     Mo -0.00,-0.00,+0.00,+0.00
each element's lowest filling  -48331.62248  1.322     Mo +0.00,+0.00,+0.00,+0.00
Our code's search              -48331.62249  1.325     Mo +0.00,+0.00,+0.00,+0.00
U-ramping                      -48331.62249  1.325     Mo -0.00,-0.00,+0.00,+0.00

Starting structure, polymorph S51, as r²SCAN+rVV10 relaxed it
atoms  volume (Å³ an atom)
30     24.607

Our DFT code, linear response in r²SCAN+U, polymorph S51, in a first state, with U in = Mo 4.0 eV, cell repeated 2×1×1
Crystal: 60 atoms, lattice volume = 1476.397 Å³
Mo (atom 18 and its equivalents): n₀ = 3.8580, χ₀ = -0.4747 eV⁻¹, χ = -0.1704 eV⁻¹, U = 3.763 eV
Mo (atom 19 and its equivalents): n₀ = 3.8594, χ₀ = -0.4738 eV⁻¹, χ = -0.1704 eV⁻¹, U = 3.758 eV
Mo (atom 20 and its equivalents): n₀ = 3.8594, χ₀ = -0.4737 eV⁻¹, χ = -0.1704 eV⁻¹, U = 3.759 eV
Mo (atom 21 and its equivalents): n₀ = 3.8580, χ₀ = -0.4747 eV⁻¹, χ = -0.1704 eV⁻¹, U = 3.762 eV
Mo (atom 22 and its equivalents): n₀ = 3.8601, χ₀ = -0.4743 eV⁻¹, χ = -0.1703 eV⁻¹, U = 3.764 eV
Mo (atom 23 and its equivalents): n₀ = 3.8601, χ₀ = -0.4743 eV⁻¹, χ = -0.1703 eV⁻¹, U = 3.763 eV

U by element, polymorph S51. The U used comes from the state before the last search, as the mean over that element's sites, and the last column is how far it moves when recalculated in that search's lowest state
element  U used (eV)  from             change (eV)
Mo       3.76         linear response  no usable value

Occupation-matrix control in r²SCAN+U, polymorph S51, Mo with 2 electrons: 12 of 12 starts converged, and the lowest 12 end within 1 meV an ion of each other
above lowest (eV an ion)  gap (eV)  moments (μB)
0.0000                    1.69      Mo |m| 0.00 to 0.00

Our DFT code, U-ramping in r²SCAN+U, polymorph S51 (some columns)
ramp step   1: up U = 0.0000 eV  F+E_penalty+E_count = -72524.60432012 eV  (n_scf = 22, accepted)
ramp step   2: up U = 0.2500 eV  F+E_penalty+E_count = -72522.81783026 eV  (n_scf = 10, accepted)
ramp step   3: up U = 0.5000 eV  F+E_penalty+E_count = -72521.03223736 eV  (n_scf = 10, accepted)
ramp step   4: up U = 1.0000 eV  F+E_penalty+E_count = -72517.46380936 eV  (n_scf = 11, accepted)
ramp step   5: up U = 1.5000 eV  F+E_penalty+E_count = -72513.89917529 eV  (n_scf = 11, accepted)
ramp step   6: up U = 2.2500 eV  F+E_penalty+E_count = -72508.55966469 eV  (n_scf = 11, accepted)
ramp step   7: up U = 3.0000 eV  F+E_penalty+E_count = -72503.22956913 eV  (n_scf = 11, accepted)
ramp step   8: up U = 3.7500 eV  F+E_penalty+E_count = -72497.90948913 eV  (n_scf = 11, accepted)
ramp step   9: up U = 3.7600 eV  F+E_penalty+E_count = -72497.83862533 eV  (n_scf = 6, accepted)

The routes to the ground state at that U, polymorph S51. Each is named for its start, which the run is free to leave. The fillings tried have the nominal charge's count of electrons, or one within an electron of it. Where none of them beat the state that the search began with, an element's lowest filling is that state's
route                          E (eV)        gap (eV)  moments (μB)
lowest of all                  -72497.83863  1.692     Mo +0.00,+0.00,+0.00,+0.00,+0.00,+0.00
each element's lowest filling  -72497.83862  1.687     Mo +0.00,+0.00,+0.00,+0.00,+0.00,+0.00
Our code's search              -72497.83863  1.692     Mo +0.00,+0.00,+0.00,+0.00,+0.00,+0.00
U-ramping                      -72497.83863  1.692     Mo -0.00,-0.00,-0.00,+0.00,-0.00,-0.00

Starting structure, polymorph S1, as r²SCAN+rVV10 relaxed it
atoms  volume (Å³ an atom)
30     21.447

Our DFT code, linear response in r²SCAN+U, polymorph S1, in a first state, with U in = Mo 4.0 eV, cell repeated 2×1×1
Crystal: 60 atoms, lattice volume = 1286.844 Å³
Mo (atom 18 and its equivalents): n₀ = 3.8647, χ₀ = -0.4767 eV⁻¹, χ = -0.1707 eV⁻¹, U = 3.762 eV
Mo (atom 19 and its equivalents): n₀ = 3.8606, χ₀ = -0.4777 eV⁻¹, χ = -0.1706 eV⁻¹, U = 3.769 eV

U by element, polymorph S1. The U used comes from the state before the last search, as the mean over that element's sites, and the last column is how far it moves when recalculated in that search's lowest state
element  U used (eV)  from             change (eV)
Mo       3.76         linear response  no usable value

Occupation-matrix control in r²SCAN+U, polymorph S1, Mo with 2 electrons: 12 of 12 starts converged, and the lowest 12 end within 1 meV an ion of each other
above lowest (eV an ion)  gap (eV)  moments (μB)
0.0000                    1.31      Mo |m| 0.00 to 0.00

Our DFT code, U-ramping in r²SCAN+U, polymorph S1 (some columns)
ramp step   1: up U = 0.0000 eV  F+E_penalty+E_count = -72524.17163434 eV  (n_scf = 21, accepted)
ramp step   2: up U = 0.2500 eV  F+E_penalty+E_count = -72522.38468541 eV  (n_scf = 10, accepted)
ramp step   3: up U = 0.5000 eV  F+E_penalty+E_count = -72520.59862165 eV  (n_scf = 10, accepted)
ramp step   4: up U = 1.0000 eV  F+E_penalty+E_count = -72517.02921471 eV  (n_scf = 11, accepted)
ramp step   5: up U = 1.5000 eV  F+E_penalty+E_count = -72513.46354863 eV  (n_scf = 11, accepted)
ramp step   6: up U = 2.2500 eV  F+E_penalty+E_count = -72508.12238059 eV  (n_scf = 11, accepted)
ramp step   7: up U = 3.0000 eV  F+E_penalty+E_count = -72502.79048087 eV  (n_scf = 12, accepted)
ramp step   8: up U = 3.7500 eV  F+E_penalty+E_count = -72497.46843016 eV  (n_scf = 11, accepted)
ramp step   9: up U = 3.7600 eV  F+E_penalty+E_count = -72497.39753887 eV  (n_scf = 6, accepted)

The routes to the ground state at that U, polymorph S1. Each is named for its start, which the run is free to leave. The fillings tried have the nominal charge's count of electrons, or one within an electron of it. Where none of them beat the state that the search began with, an element's lowest filling is that state's
route                          E (eV)        gap (eV)  moments (μB)
lowest of all                  -72497.39754  1.308     Mo +0.00,+0.00,+0.00,+0.00,+0.00,+0.00
each element's lowest filling  -72497.39753  1.305     Mo +0.00,+0.00,+0.00,+0.00,+0.00,+0.00
Our code's search              -72497.39754  1.308     Mo +0.00,+0.00,+0.00,+0.00,+0.00,+0.00
U-ramping                      -72497.39754  1.308     Mo +0.00,+0.00,+0.00,+0.00,+0.00,+0.00

Starting structure, polymorph S4, as r²SCAN+rVV10 relaxed it
atoms  volume (Å³ an atom)
60     21.542

Our DFT code, linear response in r²SCAN+U, polymorph S4, in a first state, with U in = Mo 4.0 eV, cell repeated 1×1×1
Crystal: 60 atoms, lattice volume = 1292.500 Å³
Mo (atom 36 and its equivalents): n₀ = 3.8647, χ₀ = -0.4762 eV⁻¹, χ = -0.1732 eV⁻¹, U = 3.673 eV
Mo (atom 37 and its equivalents): n₀ = 3.8611, χ₀ = -0.4770 eV⁻¹, χ = -0.1732 eV⁻¹, U = 3.678 eV
Mo (atom 38 and its equivalents): n₀ = 3.8640, χ₀ = -0.4760 eV⁻¹, χ = -0.1732 eV⁻¹, U = 3.671 eV
Mo (atom 39 and its equivalents): n₀ = 3.8659, χ₀ = -0.4766 eV⁻¹, χ = -0.1734 eV⁻¹, U = 3.670 eV
Mo (atom 40 and its equivalents): n₀ = 3.8605, χ₀ = -0.4784 eV⁻¹, χ = -0.1734 eV⁻¹, U = 3.677 eV
Mo (atom 45 and its equivalents): n₀ = 3.8648, χ₀ = -0.4760 eV⁻¹, χ = -0.1732 eV⁻¹, U = 3.673 eV
Mo (atom 46 and its equivalents): n₀ = 3.8608, χ₀ = -0.4772 eV⁻¹, χ = -0.1732 eV⁻¹, U = 3.679 eV

U by element, polymorph S4. The U used comes from the state before the last search, as the mean over that element's sites, and the last column is how far it moves when recalculated in that search's lowest state
element  U used (eV)  from             change (eV)
Mo       3.67         linear response  no usable value

Occupation-matrix control in r²SCAN+U, polymorph S4, Mo with 2 electrons: 12 of 12 starts converged, and the lowest 12 end within 1 meV an ion of each other
above lowest (eV an ion)  gap (eV)  moments (μB)
0.0000                    1.09      Mo |m| 0.00 to 0.00

Our DFT code, U-ramping in r²SCAN+U, polymorph S4 (some columns)
ramp step   1: up U = 0.0000 eV  F+E_penalty+E_count = -145048.38792238 eV  (n_scf = 21, accepted)
ramp step   2: up U = 0.2500 eV  F+E_penalty+E_count = -145044.81393251 eV  (n_scf = 10, accepted)
ramp step   3: up U = 0.5000 eV  F+E_penalty+E_count = -145041.24171776 eV  (n_scf = 10, accepted)
ramp step   4: up U = 1.0000 eV  F+E_penalty+E_count = -145034.10274445 eV  (n_scf = 12, accepted)
ramp step   5: up U = 1.5000 eV  F+E_penalty+E_count = -145026.97127437 eV  (n_scf = 12, accepted)
ramp step   6: up U = 2.2500 eV  F+E_penalty+E_count = -145016.28877571 eV  (n_scf = 12, accepted)
ramp step   7: up U = 3.0000 eV  F+E_penalty+E_count = -145005.62487303 eV  (n_scf = 12, accepted)
ramp step   8: up U = 3.6700 eV  F+E_penalty+E_count = -144996.11513057 eV  (n_scf = 12, accepted)

The routes to the ground state at that U, polymorph S4. Each is named for its start, which the run is free to leave. The fillings tried have the nominal charge's count of electrons, or one within an electron of it. Where none of them beat the state that the search began with, an element's lowest filling is that state's
route                          E (eV)         gap (eV)  moments (μB)
lowest of all                  -144996.11513  1.094     Mo |m| 0.00 to 0.00
each element's lowest filling  -144996.11513  1.093     Mo |m| 0.00 to 0.00
Our code's search              -144996.11513  1.094     Mo |m| 0.00 to 0.00
U-ramping                      -144996.11513  1.094     Mo |m| 0.00 to 0.00

Starting structure, polymorph S5, as r²SCAN+rVV10 relaxed it
atoms  volume (Å³ an atom)
40     22.317

Our DFT code, linear response in r²SCAN+U, polymorph S5, in a first state, with U in = Mo 4.0 eV, cell repeated 2×1×1
Crystal: 80 atoms, lattice volume = 1785.367 Å³
Mo (atom 24 and its equivalents): n₀ = 3.8642, χ₀ = -0.4754 eV⁻¹, χ = -0.1702 eV⁻¹, U = 3.772 eV
Mo (atom 25 and its equivalents): n₀ = 3.8661, χ₀ = -0.4753 eV⁻¹, χ = -0.1704 eV⁻¹, U = 3.764 eV
Mo (atom 26 and its equivalents): n₀ = 3.8662, χ₀ = -0.4753 eV⁻¹, χ = -0.1704 eV⁻¹, U = 3.764 eV
Mo (atom 27 and its equivalents): n₀ = 3.8643, χ₀ = -0.4754 eV⁻¹, χ = -0.1702 eV⁻¹, U = 3.772 eV
Mo (atom 28 and its equivalents): n₀ = 3.8645, χ₀ = -0.4756 eV⁻¹, χ = -0.1703 eV⁻¹, U = 3.772 eV
Mo (atom 29 and its equivalents): n₀ = 3.8646, χ₀ = -0.4755 eV⁻¹, χ = -0.1703 eV⁻¹, U = 3.771 eV
Mo (atom 30 and its equivalents): n₀ = 3.8655, χ₀ = -0.4754 eV⁻¹, χ = -0.1704 eV⁻¹, U = 3.767 eV
Mo (atom 31 and its equivalents): n₀ = 3.8655, χ₀ = -0.4754 eV⁻¹, χ = -0.1704 eV⁻¹, U = 3.767 eV

U by element, polymorph S5. The U used comes from the state before the last search, as the mean over that element's sites, and the last column is how far it moves when recalculated in that search's lowest state
element  U used (eV)  from             change (eV)
Mo       3.77         linear response  no usable value

Occupation-matrix control in r²SCAN+U, polymorph S5, Mo with 2 electrons: 12 of 12 starts converged, and the lowest 12 end within 1 meV an ion of each other
above lowest (eV an ion)  gap (eV)  moments (μB)
0.0000                    1.30      Mo |m| 0.00 to 0.00

Our DFT code, U-ramping in r²SCAN+U, polymorph S5 (some columns)
ramp step   1: up U = 0.0000 eV  F+E_penalty+E_count = -96699.02122316 eV  (n_scf = 21, accepted)
ramp step   2: up U = 0.2500 eV  F+E_penalty+E_count = -96696.63826033 eV  (n_scf = 10, accepted)
ramp step   3: up U = 0.5000 eV  F+E_penalty+E_count = -96694.25647364 eV  (n_scf = 10, accepted)
ramp step   4: up U = 1.0000 eV  F+E_penalty+E_count = -96689.49651484 eV  (n_scf = 11, accepted)
ramp step   5: up U = 1.5000 eV  F+E_penalty+E_count = -96684.74152570 eV  (n_scf = 11, accepted)
ramp step   6: up U = 2.2500 eV  F+E_penalty+E_count = -96677.61877966 eV  (n_scf = 12, accepted)
ramp step   7: up U = 3.0000 eV  F+E_penalty+E_count = -96670.50834197 eV  (n_scf = 12, accepted)
ramp step   8: up U = 3.7500 eV  F+E_penalty+E_count = -96663.41098033 eV  (n_scf = 12, accepted)
ramp step   9: up U = 3.7700 eV  F+E_penalty+E_count = -96663.22190401 eV  (n_scf = 7, accepted)

The routes to the ground state at that U, polymorph S5. Each is named for its start, which the run is free to leave. The fillings tried have the nominal charge's count of electrons, or one within an electron of it. Where none of them beat the state that the search began with, an element's lowest filling is that state's
route                          E (eV)        gap (eV)  moments (μB)
lowest of all                  -96663.2219   1.305     Mo +0.00,-0.00,-0.00,+0.00,+0.00,+0.00,+0.00,+0.00
each element's lowest filling  -96663.22189  1.302     Mo +0.00,+0.00,+0.00,+0.00,+0.00,+0.00,+0.00,+0.00
Our code's search              -96663.2219   1.305     Mo +0.00,+0.00,+0.00,+0.00,+0.00,+0.00,+0.00,+0.00
U-ramping                      -96663.2219   1.305     Mo +0.00,+0.00,-0.00,+0.00,-0.00,-0.00,-0.00,+0.00

Starting structure, polymorph S6, as r²SCAN+rVV10 relaxed it
atoms  volume (Å³ an atom)
30     21.511

Our DFT code, linear response in r²SCAN+U, polymorph S6, in a first state, with U in = Mo 4.0 eV, cell repeated 2×1×1
Crystal: 60 atoms, lattice volume = 1290.649 Å³
Mo (atom 18 and its equivalents): n₀ = 3.8641, χ₀ = -0.4762 eV⁻¹, χ = -0.1706 eV⁻¹, U = 3.763 eV
Mo (atom 19 and its equivalents): n₀ = 3.8616, χ₀ = -0.4779 eV⁻¹, χ = -0.1706 eV⁻¹, U = 3.769 eV
Mo (atom 20 and its equivalents): n₀ = 3.8645, χ₀ = -0.4766 eV⁻¹, χ = -0.1707 eV⁻¹, U = 3.760 eV

U by element, polymorph S6. The U used comes from the state before the last search, as the mean over that element's sites, and the last column is how far it moves when recalculated in that search's lowest state
element  U used (eV)  from             change (eV)
Mo       3.76         linear response  no usable value

Occupation-matrix control in r²SCAN+U, polymorph S6, Mo with 2 electrons: 12 of 12 starts converged, and the lowest 12 end within 1 meV an ion of each other
above lowest (eV an ion)  gap (eV)  moments (μB)
0.0000                    1.03      Mo |m| 0.00 to 0.00

Our DFT code, U-ramping in r²SCAN+U, polymorph S6 (some columns)
ramp step   1: up U = 0.0000 eV  F+E_penalty+E_count = -72524.16774580 eV  (n_scf = 21, accepted)
ramp step   2: up U = 0.2500 eV  F+E_penalty+E_count = -72522.38067552 eV  (n_scf = 10, accepted)
ramp step   3: up U = 0.5000 eV  F+E_penalty+E_count = -72520.59448753 eV  (n_scf = 10, accepted)
ramp step   4: up U = 1.0000 eV  F+E_penalty+E_count = -72517.02482256 eV  (n_scf = 11, accepted)
ramp step   5: up U = 1.5000 eV  F+E_penalty+E_count = -72513.45888405 eV  (n_scf = 11, accepted)
ramp step   6: up U = 2.2500 eV  F+E_penalty+E_count = -72508.11727532 eV  (n_scf = 11, accepted)
ramp step   7: up U = 3.0000 eV  F+E_penalty+E_count = -72502.78488824 eV  (n_scf = 11, accepted)
ramp step   8: up U = 3.7500 eV  F+E_penalty+E_count = -72497.46229231 eV  (n_scf = 11, accepted)
ramp step   9: up U = 3.7600 eV  F+E_penalty+E_count = -72497.39139330 eV  (n_scf = 6, accepted)

The routes to the ground state at that U, polymorph S6. Each is named for its start, which the run is free to leave. The fillings tried have the nominal charge's count of electrons, or one within an electron of it. Where none of them beat the state that the search began with, an element's lowest filling is that state's
route                          E (eV)        gap (eV)  moments (μB)
lowest of all                  -72497.39139  1.026     Mo +0.00,+0.00,+0.00,+0.00,+0.00,+0.00
each element's lowest filling  -72497.39138  1.023     Mo +0.00,+0.00,+0.00,+0.00,+0.00,+0.00
Our code's search              -72497.39139  1.026     Mo +0.00,+0.00,+0.00,+0.00,+0.00,+0.00
U-ramping                      -72497.39139  1.026     Mo +0.00,+0.00,+0.00,+0.00,+0.00,+0.00

Starting structure, polymorph S63, as r²SCAN+rVV10 relaxed it
atoms  volume (Å³ an atom)
40     24.272

Our DFT code, linear response in r²SCAN+U, polymorph S63, in a first state, with U in = Mo 4.0 eV, cell repeated 2×1×1
Crystal: 80 atoms, lattice volume = 1941.735 Å³
Mo (atom 24 and its equivalents): n₀ = 3.8602, χ₀ = -0.4747 eV⁻¹, χ = -0.1704 eV⁻¹, U = 3.763 eV
Mo (atom 25 and its equivalents): n₀ = 3.8600, χ₀ = -0.4733 eV⁻¹, χ = -0.1703 eV⁻¹, U = 3.759 eV
Mo (atom 26 and its equivalents): n₀ = 3.8602, χ₀ = -0.4733 eV⁻¹, χ = -0.1703 eV⁻¹, U = 3.760 eV
Mo (atom 27 and its equivalents): n₀ = 3.8601, χ₀ = -0.4747 eV⁻¹, χ = -0.1704 eV⁻¹, U = 3.764 eV
Mo (atom 28 and its equivalents): n₀ = 3.8610, χ₀ = -0.4740 eV⁻¹, χ = -0.1704 eV⁻¹, U = 3.759 eV
Mo (atom 29 and its equivalents): n₀ = 3.8581, χ₀ = -0.4754 eV⁻¹, χ = -0.1703 eV⁻¹, U = 3.769 eV
Mo (atom 30 and its equivalents): n₀ = 3.8580, χ₀ = -0.4753 eV⁻¹, χ = -0.1703 eV⁻¹, U = 3.767 eV
Mo (atom 31 and its equivalents): n₀ = 3.8611, χ₀ = -0.4739 eV⁻¹, χ = -0.1704 eV⁻¹, U = 3.759 eV

U by element, polymorph S63. The U used comes from the state before the last search, as the mean over that element's sites, and the last column is how far it moves when recalculated in that search's lowest state
element  U used (eV)  from             change (eV)
Mo       3.76         linear response  no usable value

Occupation-matrix control in r²SCAN+U, polymorph S63, Mo with 2 electrons: 12 of 12 starts converged, and the lowest 12 end within 1 meV an ion of each other
above lowest (eV an ion)  gap (eV)  moments (μB)
0.0000                    1.66      Mo |m| 0.00 to 0.00

Our DFT code, U-ramping in r²SCAN+U, polymorph S63 (some columns)
ramp step   1: up U = 0.0000 eV  F+E_penalty+E_count = -96699.40346066 eV  (n_scf = 22, accepted)
ramp step   2: up U = 0.2500 eV  F+E_penalty+E_count = -96697.02137260 eV  (n_scf = 10, accepted)
ramp step   3: up U = 0.5000 eV  F+E_penalty+E_count = -96694.64047936 eV  (n_scf = 10, accepted)
ramp step   4: up U = 1.0000 eV  F+E_penalty+E_count = -96689.88236639 eV  (n_scf = 11, accepted)
ramp step   5: up U = 1.5000 eV  F+E_penalty+E_count = -96685.12930696 eV  (n_scf = 12, accepted)
ramp step   6: up U = 2.2500 eV  F+E_penalty+E_count = -96678.00962812 eV  (n_scf = 12, accepted)
ramp step   7: up U = 3.0000 eV  F+E_penalty+E_count = -96670.90248874 eV  (n_scf = 12, accepted)
ramp step   8: up U = 3.7500 eV  F+E_penalty+E_count = -96663.80868753 eV  (n_scf = 12, accepted)
ramp step   9: up U = 3.7600 eV  F+E_penalty+E_count = -96663.71419754 eV  (n_scf = 6, accepted)

The routes to the ground state at that U, polymorph S63. Each is named for its start, which the run is free to leave. The fillings tried have the nominal charge's count of electrons, or one within an electron of it. Where none of them beat the state that the search began with, an element's lowest filling is that state's
route                          E (eV)        gap (eV)  moments (μB)
lowest of all                  -96663.7142   1.656     Mo -0.00,-0.00,+0.00,+0.00,+0.00,+0.00,-0.00,-0.00
each element's lowest filling  -96663.71418  1.656     Mo +0.00,+0.00,+0.00,+0.00,+0.00,+0.00,+0.00,+0.00
Our code's search              -96663.7142   1.657     Mo +0.00,+0.00,+0.00,+0.00,+0.00,+0.00,+0.00,+0.00
U-ramping                      -96663.7142   1.656     Mo -0.00,-0.00,+0.00,+0.00,+0.00,+0.00,-0.00,-0.00

Starting structure, polymorph S69, as r²SCAN+rVV10 relaxed it
atoms  volume (Å³ an atom)
40     24.532

Our DFT code, linear response in r²SCAN+U, polymorph S69, in a first state, with U in = Mo 4.0 eV, cell repeated 2×1×1
Crystal: 80 atoms, lattice volume = 1962.593 Å³
Mo (atom 24 and its equivalents): n₀ = 3.8579, χ₀ = -0.4752 eV⁻¹, χ = -0.1703 eV⁻¹, U = 3.767 eV
Mo (atom 25 and its equivalents): n₀ = 3.8622, χ₀ = -0.4735 eV⁻¹, χ = -0.1704 eV⁻¹, U = 3.758 eV
Mo (atom 26 and its equivalents): n₀ = 3.8604, χ₀ = -0.4743 eV⁻¹, χ = -0.1704 eV⁻¹, U = 3.761 eV
Mo (atom 27 and its equivalents): n₀ = 3.8603, χ₀ = -0.4736 eV⁻¹, χ = -0.1704 eV⁻¹, U = 3.759 eV
Mo (atom 28 and its equivalents): n₀ = 3.8622, χ₀ = -0.4733 eV⁻¹, χ = -0.1703 eV⁻¹, U = 3.760 eV
Mo (atom 29 and its equivalents): n₀ = 3.8592, χ₀ = -0.4753 eV⁻¹, χ = -0.1704 eV⁻¹, U = 3.765 eV
Mo (atom 30 and its equivalents): n₀ = 3.8597, χ₀ = -0.4743 eV⁻¹, χ = -0.1704 eV⁻¹, U = 3.761 eV
Mo (atom 31 and its equivalents): n₀ = 3.8583, χ₀ = -0.4749 eV⁻¹, χ = -0.1703 eV⁻¹, U = 3.767 eV

U by element, polymorph S69. The U used comes from the state before the last search, as the mean over that element's sites, and the last column is how far it moves when recalculated in that search's lowest state
element  U used (eV)  from             change (eV)
Mo       3.76         linear response  no usable value

Occupation-matrix control in r²SCAN+U, polymorph S69, Mo with 2 electrons: 12 of 12 starts converged, and the lowest 12 end within 1 meV an ion of each other
above lowest (eV an ion)  gap (eV)  moments (μB)
0.0000                    1.64      Mo |m| 0.00 to 0.00

Our DFT code, U-ramping in r²SCAN+U, polymorph S69 (some columns)
ramp step   1: up U = 0.0000 eV  F+E_penalty+E_count = -96699.40674168 eV  (n_scf = 22, accepted)
ramp step   2: up U = 0.2500 eV  F+E_penalty+E_count = -96697.02462009 eV  (n_scf = 10, accepted)
ramp step   3: up U = 0.5000 eV  F+E_penalty+E_count = -96694.64369288 eV  (n_scf = 10, accepted)
ramp step   4: up U = 1.0000 eV  F+E_penalty+E_count = -96689.88551065 eV  (n_scf = 11, accepted)
ramp step   5: up U = 1.5000 eV  F+E_penalty+E_count = -96685.13238006 eV  (n_scf = 11, accepted)
ramp step   6: up U = 2.2500 eV  F+E_penalty+E_count = -96678.01259066 eV  (n_scf = 12, accepted)
ramp step   7: up U = 3.0000 eV  F+E_penalty+E_count = -96670.90533569 eV  (n_scf = 12, accepted)
ramp step   8: up U = 3.7500 eV  F+E_penalty+E_count = -96663.81141328 eV  (n_scf = 12, accepted)
ramp step   9: up U = 3.7600 eV  F+E_penalty+E_count = -96663.71692163 eV  (n_scf = 6, accepted)

The routes to the ground state at that U, polymorph S69. Each is named for its start, which the run is free to leave. The fillings tried have the nominal charge's count of electrons, or one within an electron of it. Where none of them beat the state that the search began with, an element's lowest filling is that state's
route                          E (eV)        gap (eV)  moments (μB)
lowest of all                  -96663.71692  1.643     Mo -0.00,+0.00,-0.00,+0.00,-0.00,+0.00,-0.00,+0.00
each element's lowest filling  -96663.71691  1.643     Mo +0.00,+0.00,+0.00,+0.00,+0.00,+0.00,+0.00,+0.00
Our code's search              -96663.71692  1.644     Mo +0.00,+0.00,+0.00,+0.00,+0.00,+0.00,+0.00,+0.00
U-ramping                      -96663.71692  1.643     Mo -0.00,+0.00,-0.00,+0.00,-0.00,+0.00,-0.00,+0.00

Starting structure, polymorph S7, as r²SCAN+rVV10 relaxed it
atoms  volume (Å³ an atom)
30     21.511

Our DFT code, linear response in r²SCAN+U, polymorph S7, in a first state, with U in = Mo 4.0 eV, cell repeated 2×1×1
Crystal: 60 atoms, lattice volume = 1290.670 Å³
Mo (atom 18 and its equivalents): n₀ = 3.8651, χ₀ = -0.4767 eV⁻¹, χ = -0.1707 eV⁻¹, U = 3.760 eV
Mo (atom 19 and its equivalents): n₀ = 3.8613, χ₀ = -0.4779 eV⁻¹, χ = -0.1706 eV⁻¹, U = 3.769 eV
Mo (atom 20 and its equivalents): n₀ = 3.8634, χ₀ = -0.4760 eV⁻¹, χ = -0.1706 eV⁻¹, U = 3.762 eV

U by element, polymorph S7. The U used comes from the state before the last search, as the mean over that element's sites, and the last column is how far it moves when recalculated in that search's lowest state
element  U used (eV)  from             change (eV)
Mo       3.76         linear response  no usable value

Occupation-matrix control in r²SCAN+U, polymorph S7, Mo with 2 electrons: 12 of 12 starts converged, and the lowest 12 end within 1 meV an ion of each other
above lowest (eV an ion)  gap (eV)  moments (μB)
0.0000                    1.00      Mo |m| 0.00 to 0.00

Our DFT code, U-ramping in r²SCAN+U, polymorph S7 (some columns)
ramp step   1: up U = 0.0000 eV  F+E_penalty+E_count = -72524.16205489 eV  (n_scf = 21, accepted)
ramp step   2: up U = 0.2500 eV  F+E_penalty+E_count = -72522.37501833 eV  (n_scf = 10, accepted)
ramp step   3: up U = 0.5000 eV  F+E_penalty+E_count = -72520.58886437 eV  (n_scf = 10, accepted)
ramp step   4: up U = 1.0000 eV  F+E_penalty+E_count = -72517.01926845 eV  (n_scf = 11, accepted)
ramp step   5: up U = 1.5000 eV  F+E_penalty+E_count = -72513.45340034 eV  (n_scf = 11, accepted)
ramp step   6: up U = 2.2500 eV  F+E_penalty+E_count = -72508.11189988 eV  (n_scf = 12, accepted)
ramp step   7: up U = 3.0000 eV  F+E_penalty+E_count = -72502.77962452 eV  (n_scf = 11, accepted)
ramp step   8: up U = 3.7500 eV  F+E_penalty+E_count = -72497.45714403 eV  (n_scf = 12, accepted)
ramp step   9: up U = 3.7600 eV  F+E_penalty+E_count = -72497.38624658 eV  (n_scf = 6, accepted)

The routes to the ground state at that U, polymorph S7. Each is named for its start, which the run is free to leave. The fillings tried have the nominal charge's count of electrons, or one within an electron of it. Where none of them beat the state that the search began with, an element's lowest filling is that state's
route                          E (eV)        gap (eV)  moments (μB)
lowest of all                  -72497.38625  0.996     Mo +0.00,+0.00,+0.00,+0.00,+0.00,+0.00
each element's lowest filling  -72497.38624  0.995     Mo +0.00,+0.00,+0.00,+0.00,+0.00,+0.00
Our code's search              -72497.38625  0.996     Mo +0.00,+0.00,+0.00,+0.00,+0.00,+0.00
U-ramping                      -72497.38625  0.996     Mo +0.00,+0.00,+0.00,+0.00,+0.00,+0.00

Starting structure, polymorph S8, as r²SCAN+rVV10 relaxed it
atoms  volume (Å³ an atom)
60     22.142

Our DFT code, linear response in r²SCAN+U, polymorph S8, in a first state, with U in = Mo 4.0 eV, cell repeated 1×1×1
Crystal: 60 atoms, lattice volume = 1328.502 Å³
Mo (atom 36 and its equivalents): n₀ = 3.8626, χ₀ = -0.4756 eV⁻¹, χ = -0.1730 eV⁻¹, U = 3.678 eV
Mo (atom 37 and its equivalents): n₀ = 3.8675, χ₀ = -0.4747 eV⁻¹, χ = -0.1733 eV⁻¹, U = 3.665 eV
Mo (atom 38 and its equivalents): n₀ = 3.8646, χ₀ = -0.4756 eV⁻¹, χ = -0.1732 eV⁻¹, U = 3.672 eV
Mo (atom 39 and its equivalents): n₀ = 3.8672, χ₀ = -0.4756 eV⁻¹, χ = -0.1732 eV⁻¹, U = 3.671 eV
Mo (atom 40 and its equivalents): n₀ = 3.8667, χ₀ = -0.4751 eV⁻¹, χ = -0.1732 eV⁻¹, U = 3.668 eV
Mo (atom 41 and its equivalents): n₀ = 3.8656, χ₀ = -0.4749 eV⁻¹, χ = -0.1731 eV⁻¹, U = 3.672 eV
Mo (atom 42 and its equivalents): n₀ = 3.8671, χ₀ = -0.4752 eV⁻¹, χ = -0.1732 eV⁻¹, U = 3.668 eV
Mo (atom 43 and its equivalents): n₀ = 3.8620, χ₀ = -0.4764 eV⁻¹, χ = -0.1731 eV⁻¹, U = 3.677 eV
(the other sites' lines are left out, though they count in each element's mean)

U by element, polymorph S8. The U used comes from the state before the last search, as the mean over that element's sites, and the last column is how far it moves when recalculated in that search's lowest state
element  U used (eV)  from             change (eV)
Mo       3.67         linear response  no usable value

Occupation-matrix control in r²SCAN+U, polymorph S8, Mo with 2 electrons: 12 of 12 starts converged, and the lowest 12 end within 1 meV an ion of each other
above lowest (eV an ion)  gap (eV)  moments (μB)
0.0000                    1.30      Mo |m| 0.00 to 0.00

Our DFT code, U-ramping in r²SCAN+U, polymorph S8 (some columns)
ramp step   1: up U = 0.0000 eV  F+E_penalty+E_count = -145048.47566024 eV  (n_scf = 21, accepted)
ramp step   2: up U = 0.2500 eV  F+E_penalty+E_count = -145044.90127925 eV  (n_scf = 10, accepted)
ramp step   3: up U = 0.5000 eV  F+E_penalty+E_count = -145041.32866621 eV  (n_scf = 10, accepted)
ramp step   4: up U = 1.0000 eV  F+E_penalty+E_count = -145034.18887382 eV  (n_scf = 11, accepted)
ramp step   5: up U = 1.5000 eV  F+E_penalty+E_count = -145027.05655269 eV  (n_scf = 12, accepted)
ramp step   6: up U = 2.2500 eV  F+E_penalty+E_count = -145016.37271185 eV  (n_scf = 12, accepted)
ramp step   7: up U = 3.0000 eV  F+E_penalty+E_count = -145005.70737931 eV  (n_scf = 12, accepted)
ramp step   8: up U = 3.6700 eV  F+E_penalty+E_count = -144996.19627585 eV  (n_scf = 12, accepted)

The routes to the ground state at that U, polymorph S8. Each is named for its start, which the run is free to leave. The fillings tried have the nominal charge's count of electrons, or one within an electron of it. Where none of them beat the state that the search began with, an element's lowest filling is that state's
route                          E (eV)         gap (eV)  moments (μB)
lowest of all                  -144996.19628  1.299     Mo |m| 0.00 to 0.00
each element's lowest filling  -144996.19627  1.298     Mo |m| 0.00 to 0.00
Our code's search              -144996.19628  1.299     Mo |m| 0.00 to 0.00
U-ramping                      -144996.19628  1.299     Mo |m| 0.00 to 0.00

Starting structure, polymorph S9, as r²SCAN+rVV10 relaxed it
atoms  volume (Å³ an atom)
40     22.227

Our DFT code, linear response in r²SCAN+U, polymorph S9, in a first state, with U in = Mo 4.0 eV, cell repeated 2×1×1
Crystal: 80 atoms, lattice volume = 1778.121 Å³
Mo (atom 24 and its equivalents): n₀ = 3.8616, χ₀ = -0.4763 eV⁻¹, χ = -0.1705 eV⁻¹, U = 3.768 eV
Mo (atom 25 and its equivalents): n₀ = 3.8636, χ₀ = -0.4762 eV⁻¹, χ = -0.1706 eV⁻¹, U = 3.762 eV
Mo (atom 26 and its equivalents): n₀ = 3.8636, χ₀ = -0.4755 eV⁻¹, χ = -0.1703 eV⁻¹, U = 3.771 eV
Mo (atom 27 and its equivalents): n₀ = 3.8654, χ₀ = -0.4753 eV⁻¹, χ = -0.1705 eV⁻¹, U = 3.762 eV
Mo (atom 28 and its equivalents): n₀ = 3.8636, χ₀ = -0.4762 eV⁻¹, χ = -0.1707 eV⁻¹, U = 3.761 eV
Mo (atom 29 and its equivalents): n₀ = 3.8617, χ₀ = -0.4762 eV⁻¹, χ = -0.1704 eV⁻¹, U = 3.768 eV
Mo (atom 30 and its equivalents): n₀ = 3.8653, χ₀ = -0.4754 eV⁻¹, χ = -0.1704 eV⁻¹, U = 3.764 eV
Mo (atom 31 and its equivalents): n₀ = 3.8636, χ₀ = -0.4756 eV⁻¹, χ = -0.1703 eV⁻¹, U = 3.770 eV

U by element, polymorph S9. The U used comes from the state before the last search, as the mean over that element's sites, and the last column is how far it moves when recalculated in that search's lowest state
element  U used (eV)  from             change (eV)
Mo       3.77         linear response  no usable value

Occupation-matrix control in r²SCAN+U, polymorph S9, Mo with 2 electrons: 12 of 12 starts converged, and the lowest 12 end within 1 meV an ion of each other
above lowest (eV an ion)  gap (eV)  moments (μB)
0.0000                    0.85      Mo |m| 0.00 to 0.00

Our DFT code, U-ramping in r²SCAN+U, polymorph S9 (some columns)
ramp step   1: up U = 0.0000 eV  F+E_penalty+E_count = -96699.01225795 eV  (n_scf = 21, accepted)
ramp step   2: up U = 0.2500 eV  F+E_penalty+E_count = -96696.62946284 eV  (n_scf = 10, accepted)
ramp step   3: up U = 0.5000 eV  F+E_penalty+E_count = -96694.24784169 eV  (n_scf = 10, accepted)
ramp step   4: up U = 1.0000 eV  F+E_penalty+E_count = -96689.48820660 eV  (n_scf = 12, accepted)
ramp step   5: up U = 1.5000 eV  F+E_penalty+E_count = -96684.73352986 eV  (n_scf = 12, accepted)
ramp step   6: up U = 2.2500 eV  F+E_penalty+E_count = -96677.61122681 eV  (n_scf = 12, accepted)
ramp step   7: up U = 3.0000 eV  F+E_penalty+E_count = -96670.50119436 eV  (n_scf = 12, accepted)
ramp step   8: up U = 3.7500 eV  F+E_penalty+E_count = -96663.40419085 eV  (n_scf = 12, accepted)
ramp step   9: up U = 3.7700 eV  F+E_penalty+E_count = -96663.21512334 eV  (n_scf = 7, accepted)

The routes to the ground state at that U, polymorph S9. Each is named for its start, which the run is free to leave. The fillings tried have the nominal charge's count of electrons, or one within an electron of it. Where none of them beat the state that the search began with, an element's lowest filling is that state's
route                          E (eV)        gap (eV)  moments (μB)
lowest of all                  -96663.21512  0.847     Mo -0.00,+0.00,-0.00,-0.00,-0.00,-0.00,-0.00,-0.00
each element's lowest filling  -96663.21511  0.844     Mo -0.00,-0.00,+0.00,+0.00,+0.00,-0.00,+0.00,+0.00
Our code's search              -96663.21512  0.848     Mo +0.00,+0.00,+0.00,+0.00,+0.00,+0.00,+0.00,+0.00
U-ramping                      -96663.21512  0.847     Mo -0.00,+0.00,-0.00,-0.00,-0.00,-0.00,-0.00,-0.00
